# Tests for magnetic moments: Bi3SbW3I32

The nominal charges in Bi3SbW3I32 are Bi +3, Sb +5, W +6 and I -1.

Our DFT code, spin-polarised r²SCAN, polymorph F1 (state F1-1), seeded moments: parallel (some lines and columns)
Crystal: 39 atoms, lattice volume = 1679.454 Å³
Starting moments: Σ|m| = 39 μB on 39 of 39 sites
SCF iter   1: F=-315786.413014 eV  dr2=5.60e1  M=2.054 μB ∫|m|=3.013 μB
SCF iter   2: F=-315825.805345 eV  dr2=7.52e0  M=0.000 μB ∫|m|=1.414 μB
SCF iter  11: F=-315829.408368 eV  dr2=1.70e-4  M=0.000 μB ∫|m|=0.024 μB
SCF iter  21: F=-315829.408425 eV  dr2=4.73e-11  M=0.000 μB ∫|m|=0.000 μB
SCF converged after 21 iterations
Magnetization: 0.0000 μB (323.0000 up, 323.0000 down)
Absolute magnetization: 0.0005 μB (∫|ρ↑−ρ↓|, with the PAW one-centre terms)
E sigma→0 (E₀):  -315829.408425 eV

Our DFT code, spin-polarised r²SCAN, polymorph F1 (state F1-1), seeded moments: opposed 1 (some lines and columns)
Crystal: 39 atoms, lattice volume = 1679.454 Å³
Starting moments: Σ|m| = 39 μB on 39 of 39 sites
SCF iter   1: F=-315786.029696 eV  dr2=5.61e1  M=-1.271 μB ∫|m|=4.650 μB
SCF iter   2: F=-315808.954643 eV  dr2=2.84e1  M=-0.989 μB ∫|m|=3.941 μB
SCF iter  23: F=-315829.408383 eV  dr2=6.70e-6  M=0.000 μB ∫|m|=0.050 μB
SCF iter  44: F=-315829.408425 eV  dr2=3.52e-10  M=0.000 μB ∫|m|=0.000 μB
SCF converged after 44 iterations
Magnetization: 0.0000 μB (323.0000 up, 323.0000 down)
Absolute magnetization: 0.0003 μB (∫|ρ↑−ρ↓|, with the PAW one-centre terms)
E sigma→0 (E₀):  -315829.408425 eV

Our DFT code, spin-polarised r²SCAN, polymorph F1 (state F1-1), seeded moments: opposed 2 (some lines and columns)
Crystal: 39 atoms, lattice volume = 1679.454 Å³
Starting moments: Σ|m| = 39 μB on 39 of 39 sites
SCF iter   1: F=-315784.937631 eV  dr2=5.72e1  M=-0.743 μB ∫|m|=4.624 μB
SCF iter   2: F=-315807.812943 eV  dr2=2.96e1  M=-0.353 μB ∫|m|=3.598 μB
SCF iter  28: F=-315829.408422 eV  dr2=7.01e-8  M=0.000 μB ∫|m|=0.013 μB
SCF iter  54: F=-315829.408425 eV  dr2=3.06e-10  M=0.000 μB ∫|m|=0.000 μB
SCF converged after 54 iterations
Magnetization: 0.0000 μB (323.0000 up, 323.0000 down)
Absolute magnetization: 0.0005 μB (∫|ρ↑−ρ↓|, with the PAW one-centre terms)
E sigma→0 (E₀):  -315829.408425 eV

Our DFT code, spin-polarised r²SCAN, polymorph S35, seeded moments: parallel (some lines and columns)
Crystal: 39 atoms, lattice volume = 1728.863 Å³
Starting moments: Σ|m| = 39 μB on 39 of 39 sites
SCF iter   1: F=-315787.389216 eV  dr2=5.54e1  M=2.017 μB ∫|m|=3.012 μB
SCF iter   2: F=-315825.583161 eV  dr2=7.90e0  M=0.000 μB ∫|m|=1.414 μB
SCF iter  12: F=-315829.414339 eV  dr2=1.77e-5  M=0.000 μB ∫|m|=0.007 μB
SCF iter  23: F=-315829.414345 eV  dr2=3.18e-10  M=0.000 μB ∫|m|=0.000 μB
SCF converged after 23 iterations
Magnetization: 0.0000 μB (323.0000 up, 323.0000 down)
Absolute magnetization: 0.0003 μB (∫|ρ↑−ρ↓|, with the PAW one-centre terms)
E sigma→0 (E₀):  -315829.414345 eV

Our DFT code, spin-polarised r²SCAN, polymorph S35, seeded moments: opposed 1 (some lines and columns)
Crystal: 39 atoms, lattice volume = 1728.863 Å³
Starting moments: Σ|m| = 39 μB on 39 of 39 sites
SCF iter   1: F=-315785.464891 eV  dr2=5.71e1  M=-0.456 μB ∫|m|=4.560 μB
SCF iter   2: F=-315808.040252 eV  dr2=2.96e1  M=-0.703 μB ∫|m|=3.939 μB
SCF iter  27: F=-315829.414341 eV  dr2=1.10e-7  M=0.000 μB ∫|m|=0.016 μB
SCF iter  53: F=-315829.414345 eV  dr2=4.96e-11  M=0.000 μB ∫|m|=0.000 μB
SCF converged after 53 iterations
Magnetization: 0.0000 μB (323.0000 up, 323.0000 down)
Absolute magnetization: 0.0004 μB (∫|ρ↑−ρ↓|, with the PAW one-centre terms)
E sigma→0 (E₀):  -315829.414345 eV

Our DFT code, spin-polarised r²SCAN, polymorph S35, seeded moments: opposed 2 (some lines and columns)
Crystal: 39 atoms, lattice volume = 1728.863 Å³
Starting moments: Σ|m| = 39 μB on 39 of 39 sites
SCF iter   1: F=-315784.045924 eV  dr2=5.85e1  M=-0.509 μB ∫|m|=4.360 μB
SCF iter   2: F=-315808.013476 eV  dr2=2.97e1  M=-0.583 μB ∫|m|=3.567 μB
SCF iter  15: F=-315829.413017 eV  dr2=1.20e-5  M=0.000 μB ∫|m|=0.267 μB
SCF iter  29: F=-315829.414345 eV  dr2=5.04e-10  M=0.000 μB ∫|m|=0.000 μB
SCF converged after 29 iterations
Magnetization: 0.0000 μB (323.0000 up, 323.0000 down)
Absolute magnetization: 0.0003 μB (∫|ρ↑−ρ↓|, with the PAW one-centre terms)
E sigma→0 (E₀):  -315829.414345 eV

Our DFT code, spin-polarised r²SCAN, polymorph F2 (state F2-1), seeded moments: parallel (some lines and columns)
Crystal: 39 atoms, lattice volume = 1697.496 Å³
Starting moments: Σ|m| = 39 μB on 39 of 39 sites
SCF iter   1: F=-315784.391472 eV  dr2=5.81e1  M=2.226 μB ∫|m|=3.149 μB
SCF iter   2: F=-315826.006092 eV  dr2=7.31e0  M=0.000 μB ∫|m|=1.411 μB
SCF iter  12: F=-315829.500953 eV  dr2=1.57e-5  M=0.000 μB ∫|m|=0.006 μB
SCF iter  22: F=-315829.500958 eV  dr2=4.84e-11  M=0.000 μB ∫|m|=0.000 μB
SCF converged after 22 iterations
Magnetization: 0.0000 μB (323.0000 up, 323.0000 down)
Absolute magnetization: 0.0004 μB (∫|ρ↑−ρ↓|, with the PAW one-centre terms)
E sigma→0 (E₀):  -315829.500958 eV

Our DFT code, spin-polarised r²SCAN, polymorph F2 (state F2-1), seeded moments: opposed 1 (some lines and columns)
Crystal: 39 atoms, lattice volume = 1697.496 Å³
Starting moments: Σ|m| = 39 μB on 39 of 39 sites
SCF iter   1: F=-315780.862150 eV  dr2=6.15e1  M=-0.965 μB ∫|m|=4.655 μB
SCF iter   2: F=-315807.553477 eV  dr2=2.99e1  M=-0.877 μB ∫|m|=3.879 μB
SCF iter  17: F=-315829.500856 eV  dr2=8.51e-6  M=0.000 μB ∫|m|=0.079 μB
SCF iter  32: F=-315829.500958 eV  dr2=5.55e-11  M=0.000 μB ∫|m|=0.000 μB
SCF converged after 32 iterations
Magnetization: 0.0000 μB (323.0000 up, 323.0000 down)
Absolute magnetization: 0.0004 μB (∫|ρ↑−ρ↓|, with the PAW one-centre terms)
E sigma→0 (E₀):  -315829.500958 eV

Our DFT code, spin-polarised r²SCAN, polymorph F2 (state F2-1), seeded moments: opposed 2 (some lines and columns)
Crystal: 39 atoms, lattice volume = 1697.496 Å³
Starting moments: Σ|m| = 39 μB on 39 of 39 sites
SCF iter   1: F=-315780.588019 eV  dr2=6.18e1  M=0.042 μB ∫|m|=4.398 μB
SCF iter   2: F=-315805.750026 eV  dr2=3.17e1  M=-0.111 μB ∫|m|=3.407 μB
SCF iter  28: F=-315829.500955 eV  dr2=9.43e-8  M=0.000 μB ∫|m|=0.014 μB
SCF iter  54: F=-315829.500958 eV  dr2=6.13e-11  M=0.000 μB ∫|m|=0.000 μB
SCF converged after 54 iterations
Magnetization: 0.0000 μB (323.0000 up, 323.0000 down)
Absolute magnetization: 0.0004 μB (∫|ρ↑−ρ↓|, with the PAW one-centre terms)
E sigma→0 (E₀):  -315829.500958 eV

Our DFT code, spin-polarised r²SCAN, polymorph F3 (state F3-1), seeded moments: parallel (some lines and columns)
Crystal: 39 atoms, lattice volume = 1609.874 Å³
Starting moments: Σ|m| = 39 μB on 39 of 39 sites
SCF iter   1: F=-315710.474002 eV  dr2=1.35e2  M=6.238 μB ∫|m|=6.512 μB
SCF iter   2: F=-315797.757735 eV  dr2=3.82e1  M=2.920 μB ∫|m|=3.472 μB
SCF iter  14: F=-315829.641528 eV  dr2=5.12e-4  M=0.000 μB ∫|m|=0.103 μB
SCF iter  27: F=-315829.642114 eV  dr2=2.76e-9  M=0.000 μB ∫|m|=0.000 μB
SCF converged after 27 iterations
Magnetization: 0.0000 μB (323.0000 up, 323.0000 down)
Absolute magnetization: 0.0003 μB (∫|ρ↑−ρ↓|, with the PAW one-centre terms)
E sigma→0 (E₀):  -315829.642113 eV

Our DFT code, spin-polarised r²SCAN, polymorph F3 (state F3-1), seeded moments: opposed 1 (some lines and columns)
Crystal: 39 atoms, lattice volume = 1609.874 Å³
Starting moments: Σ|m| = 39 μB on 39 of 39 sites
SCF iter   1: F=-315722.451104 eV  dr2=1.23e2  M=1.176 μB ∫|m|=5.653 μB
SCF iter   2: F=-315806.399956 eV  dr2=2.91e1  M=0.443 μB ∫|m|=4.565 μB
SCF iter  16: F=-315829.641704 eV  dr2=1.96e-5  M=-0.000 μB ∫|m|=0.169 μB
SCF iter  31: F=-315829.642114 eV  dr2=1.65e-10  M=0.000 μB ∫|m|=0.000 μB
SCF converged after 31 iterations
Magnetization: 0.0000 μB (323.0000 up, 323.0000 down)
Absolute magnetization: 0.0003 μB (∫|ρ↑−ρ↓|, with the PAW one-centre terms)
E sigma→0 (E₀):  -315829.642113 eV

Our DFT code, spin-polarised r²SCAN, polymorph F3 (state F3-1), seeded moments: opposed 2 (some lines and columns)
Crystal: 39 atoms, lattice volume = 1609.874 Å³
Starting moments: Σ|m| = 39 μB on 39 of 39 sites
SCF iter   1: F=-315720.159586 eV  dr2=1.25e2  M=-1.040 μB ∫|m|=5.354 μB
SCF iter   2: F=-315805.219326 eV  dr2=3.05e1  M=-0.540 μB ∫|m|=4.232 μB
SCF iter  16: F=-315829.641514 eV  dr2=1.62e-5  M=0.000 μB ∫|m|=0.252 μB
SCF iter  31: F=-315829.642114 eV  dr2=1.68e-10  M=-0.000 μB ∫|m|=0.000 μB
SCF converged after 31 iterations
Magnetization: -0.0000 μB (323.0000 up, 323.0000 down)
Absolute magnetization: 0.0005 μB (∫|ρ↑−ρ↓|, with the PAW one-centre terms)
E sigma→0 (E₀):  -315829.642113 eV

Our DFT code, spin-polarised r²SCAN, polymorph S10, seeded moments: parallel (some lines and columns)
Crystal: 39 atoms, lattice volume = 1701.722 Å³
Starting moments: Σ|m| = 39 μB on 39 of 39 sites
SCF iter   1: F=-315787.832006 eV  dr2=5.45e1  M=2.099 μB ∫|m|=3.055 μB
SCF iter   2: F=-315825.839239 eV  dr2=7.56e0  M=0.000 μB ∫|m|=1.412 μB
SCF iter  12: F=-315829.500139 eV  dr2=1.58e-5  M=0.000 μB ∫|m|=0.006 μB
SCF iter  23: F=-315829.500145 eV  dr2=9.65e-11  M=0.000 μB ∫|m|=0.000 μB
SCF converged after 23 iterations
Magnetization: 0.0000 μB (323.0000 up, 323.0000 down)
Absolute magnetization: 0.0003 μB (∫|ρ↑−ρ↓|, with the PAW one-centre terms)
E sigma→0 (E₀):  -315829.500145 eV

Our DFT code, spin-polarised r²SCAN, polymorph S10, seeded moments: opposed 1 (some lines and columns)
Crystal: 39 atoms, lattice volume = 1701.722 Å³
Starting moments: Σ|m| = 39 μB on 39 of 39 sites
SCF iter   1: F=-315786.372092 eV  dr2=5.57e1  M=-1.436 μB ∫|m|=5.067 μB
SCF iter   2: F=-315809.180502 eV  dr2=2.81e1  M=-0.791 μB ∫|m|=4.021 μB
SCF iter  28: F=-315829.500141 eV  dr2=7.93e-8  M=0.000 μB ∫|m|=0.017 μB
SCF iter  54: F=-315829.500145 eV  dr2=1.08e-10  M=0.000 μB ∫|m|=0.000 μB
SCF converged after 54 iterations
Magnetization: 0.0000 μB (323.0000 up, 323.0000 down)
Absolute magnetization: 0.0004 μB (∫|ρ↑−ρ↓|, with the PAW one-centre terms)
E sigma→0 (E₀):  -315829.500145 eV

Our DFT code, spin-polarised r²SCAN, polymorph S10, seeded moments: opposed 2 (some lines and columns)
Crystal: 39 atoms, lattice volume = 1701.722 Å³
Starting moments: Σ|m| = 39 μB on 39 of 39 sites
SCF iter   1: F=-315787.559456 eV  dr2=5.45e1  M=1.678 μB ∫|m|=4.654 μB
SCF iter   2: F=-315825.714863 eV  dr2=7.52e0  M=0.000 μB ∫|m|=3.265 μB
SCF iter  17: F=-315829.500104 eV  dr2=1.35e-6  M=0.000 μB ∫|m|=0.053 μB
SCF iter  32: F=-315829.500145 eV  dr2=3.21e-11  M=0.000 μB ∫|m|=0.000 μB
SCF converged after 32 iterations
Magnetization: 0.0000 μB (323.0000 up, 323.0000 down)
Absolute magnetization: 0.0004 μB (∫|ρ↑−ρ↓|, with the PAW one-centre terms)
E sigma→0 (E₀):  -315829.500145 eV

Our DFT code, spin-polarised r²SCAN, polymorph S13, seeded moments: parallel (some lines and columns)
Crystal: 39 atoms, lattice volume = 1719.315 Å³
Starting moments: Σ|m| = 39 μB on 39 of 39 sites
SCF iter   1: F=-315786.175004 eV  dr2=5.64e1  M=2.165 μB ∫|m|=3.099 μB
SCF iter   2: F=-315826.029446 eV  dr2=7.44e0  M=0.000 μB ∫|m|=1.414 μB
SCF iter  12: F=-315829.619502 eV  dr2=1.76e-5  M=0.000 μB ∫|m|=0.006 μB
SCF iter  23: F=-315829.619509 eV  dr2=9.91e-11  M=0.000 μB ∫|m|=0.000 μB
SCF converged after 23 iterations
Magnetization: 0.0000 μB (323.0000 up, 323.0000 down)
Absolute magnetization: 0.0003 μB (∫|ρ↑−ρ↓|, with the PAW one-centre terms)
E sigma→0 (E₀):  -315829.619509 eV

Our DFT code, spin-polarised r²SCAN, polymorph S13, seeded moments: opposed 1 (some lines and columns)
Crystal: 39 atoms, lattice volume = 1719.315 Å³
Starting moments: Σ|m| = 39 μB on 39 of 39 sites
SCF iter   1: F=-315782.335019 eV  dr2=6.00e1  M=-0.762 μB ∫|m|=4.394 μB
SCF iter   2: F=-315809.927784 eV  dr2=2.75e1  M=-0.986 μB ∫|m|=3.880 μB
SCF iter  16: F=-315829.618487 eV  dr2=1.24e-5  M=0.000 μB ∫|m|=0.227 μB
SCF iter  30: F=-315829.619509 eV  dr2=9.69e-11  M=0.000 μB ∫|m|=0.000 μB
SCF converged after 30 iterations
Magnetization: 0.0000 μB (323.0000 up, 323.0000 down)
Absolute magnetization: 0.0005 μB (∫|ρ↑−ρ↓|, with the PAW one-centre terms)
E sigma→0 (E₀):  -315829.619509 eV

Our DFT code, spin-polarised r²SCAN, polymorph S13, seeded moments: opposed 2 (some lines and columns)
Crystal: 39 atoms, lattice volume = 1719.315 Å³
Starting moments: Σ|m| = 39 μB on 39 of 39 sites
SCF iter   1: F=-315785.298600 eV  dr2=5.70e1  M=0.778 μB ∫|m|=4.794 μB
SCF iter   2: F=-315825.837468 eV  dr2=7.47e0  M=0.000 μB ∫|m|=3.373 μB
SCF iter  15: F=-315829.618706 eV  dr2=5.98e-6  M=0.000 μB ∫|m|=0.227 μB
SCF iter  29: F=-315829.619509 eV  dr2=1.35e-10  M=0.000 μB ∫|m|=0.000 μB
SCF converged after 29 iterations
Magnetization: 0.0000 μB (323.0000 up, 323.0000 down)
Absolute magnetization: 0.0004 μB (∫|ρ↑−ρ↓|, with the PAW one-centre terms)
E sigma→0 (E₀):  -315829.619509 eV

Our DFT code, spin-polarised r²SCAN, polymorph S16, seeded moments: parallel (some lines and columns)
Crystal: 39 atoms, lattice volume = 1711.351 Å³
Starting moments: Σ|m| = 39 μB on 39 of 39 sites
SCF iter   1: F=-315790.456386 eV  dr2=5.17e1  M=2.064 μB ∫|m|=3.021 μB
SCF iter   2: F=-315826.054052 eV  dr2=7.43e0  M=0.000 μB ∫|m|=1.413 μB
SCF iter  11: F=-315829.561330 eV  dr2=1.87e-4  M=0.000 μB ∫|m|=0.025 μB
SCF iter  21: F=-315829.561394 eV  dr2=5.43e-11  M=0.000 μB ∫|m|=0.001 μB
SCF converged after 21 iterations
Magnetization: 0.0000 μB (323.0000 up, 323.0000 down)
Absolute magnetization: 0.0005 μB (∫|ρ↑−ρ↓|, with the PAW one-centre terms)
E sigma→0 (E₀):  -315829.561394 eV

Our DFT code, spin-polarised r²SCAN, polymorph S16, seeded moments: opposed 1 (some lines and columns)
Crystal: 39 atoms, lattice volume = 1711.351 Å³
Starting moments: Σ|m| = 39 μB on 39 of 39 sites
SCF iter   1: F=-315787.016146 eV  dr2=5.49e1  M=-0.518 μB ∫|m|=4.628 μB
SCF iter   2: F=-315810.564427 eV  dr2=2.67e1  M=-0.633 μB ∫|m|=3.959 μB
SCF iter  28: F=-315829.561390 eV  dr2=1.83e-7  M=0.000 μB ∫|m|=0.018 μB
SCF iter  55: F=-315829.561394 eV  dr2=2.32e-10  M=0.000 μB ∫|m|=0.000 μB
SCF converged after 55 iterations
Magnetization: 0.0000 μB (323.0000 up, 323.0000 down)
Absolute magnetization: 0.0005 μB (∫|ρ↑−ρ↓|, with the PAW one-centre terms)
E sigma→0 (E₀):  -315829.561394 eV

Our DFT code, spin-polarised r²SCAN, polymorph S16, seeded moments: opposed 2 (some lines and columns)
Crystal: 39 atoms, lattice volume = 1711.351 Å³
Starting moments: Σ|m| = 39 μB on 39 of 39 sites
SCF iter   1: F=-315789.370713 eV  dr2=5.26e1  M=-0.687 μB ∫|m|=4.249 μB
SCF iter   2: F=-315809.394973 eV  dr2=2.79e1  M=-0.066 μB ∫|m|=3.538 μB
SCF iter  29: F=-315829.561391 eV  dr2=5.55e-8  M=0.000 μB ∫|m|=0.015 μB
SCF iter  56: F=-315829.561394 eV  dr2=8.81e-11  M=0.000 μB ∫|m|=0.000 μB
SCF converged after 56 iterations
Magnetization: 0.0000 μB (323.0000 up, 323.0000 down)
Absolute magnetization: 0.0004 μB (∫|ρ↑−ρ↓|, with the PAW one-centre terms)
E sigma→0 (E₀):  -315829.561394 eV

Our DFT code, spin-polarised r²SCAN, polymorph S17, seeded moments: parallel (some lines and columns)
Crystal: 39 atoms, lattice volume = 1698.378 Å³
Starting moments: Σ|m| = 39 μB on 39 of 39 sites
SCF iter   1: F=-315787.638394 eV  dr2=5.47e1  M=2.052 μB ∫|m|=3.015 μB
SCF iter   2: F=-315825.948526 eV  dr2=7.40e0  M=0.000 μB ∫|m|=1.407 μB
SCF iter  12: F=-315829.494986 eV  dr2=1.73e-5  M=0.000 μB ∫|m|=0.007 μB
SCF iter  23: F=-315829.494992 eV  dr2=1.55e-10  M=0.000 μB ∫|m|=0.000 μB
SCF converged after 23 iterations
Magnetization: 0.0000 μB (323.0000 up, 323.0000 down)
Absolute magnetization: 0.0004 μB (∫|ρ↑−ρ↓|, with the PAW one-centre terms)
E sigma→0 (E₀):  -315829.494992 eV

Our DFT code, spin-polarised r²SCAN, polymorph S17, seeded moments: opposed 1 (some lines and columns)
Crystal: 39 atoms, lattice volume = 1698.378 Å³
Starting moments: Σ|m| = 39 μB on 39 of 39 sites
SCF iter   1: F=-315784.621974 eV  dr2=5.75e1  M=-1.321 μB ∫|m|=5.020 μB
SCF iter   2: F=-315825.767613 eV  dr2=7.37e0  M=0.000 μB ∫|m|=3.644 μB
SCF iter  17: F=-315829.494938 eV  dr2=1.34e-6  M=0.000 μB ∫|m|=0.062 μB
SCF iter  32: F=-315829.494992 eV  dr2=6.34e-11  M=0.000 μB ∫|m|=0.000 μB
SCF converged after 32 iterations
Magnetization: 0.0000 μB (323.0000 up, 323.0000 down)
Absolute magnetization: 0.0004 μB (∫|ρ↑−ρ↓|, with the PAW one-centre terms)
E sigma→0 (E₀):  -315829.494992 eV

Our DFT code, spin-polarised r²SCAN, polymorph S17, seeded moments: opposed 2 (some lines and columns)
Crystal: 39 atoms, lattice volume = 1698.378 Å³
Starting moments: Σ|m| = 39 μB on 39 of 39 sites
SCF iter   1: F=-315784.372519 eV  dr2=5.78e1  M=-0.696 μB ∫|m|=4.453 μB
SCF iter   2: F=-315809.690684 eV  dr2=2.77e1  M=-0.149 μB ∫|m|=3.675 μB
SCF iter  16: F=-315829.493897 eV  dr2=1.39e-5  M=0.000 μB ∫|m|=0.232 μB
SCF iter  30: F=-315829.494992 eV  dr2=1.91e-10  M=0.000 μB ∫|m|=0.000 μB
SCF converged after 30 iterations
Magnetization: 0.0000 μB (323.0000 up, 323.0000 down)
Absolute magnetization: 0.0003 μB (∫|ρ↑−ρ↓|, with the PAW one-centre terms)
E sigma→0 (E₀):  -315829.494992 eV

Our DFT code, spin-polarised r²SCAN, polymorph S20, seeded moments: parallel (some lines and columns)
Crystal: 39 atoms, lattice volume = 1691.289 Å³
Starting moments: Σ|m| = 39 μB on 39 of 39 sites
SCF iter   1: F=-315786.155126 eV  dr2=5.64e1  M=2.106 μB ∫|m|=3.053 μB
SCF iter   2: F=-315825.485178 eV  dr2=7.88e0  M=0.000 μB ∫|m|=1.409 μB
SCF iter  12: F=-315829.303306 eV  dr2=2.06e-5  M=0.000 μB ∫|m|=0.008 μB
SCF iter  23: F=-315829.303314 eV  dr2=2.60e-10  M=0.000 μB ∫|m|=0.000 μB
SCF converged after 23 iterations
Magnetization: 0.0000 μB (323.0000 up, 323.0000 down)
Absolute magnetization: 0.0004 μB (∫|ρ↑−ρ↓|, with the PAW one-centre terms)
E sigma→0 (E₀):  -315829.303314 eV

Our DFT code, spin-polarised r²SCAN, polymorph S20, seeded moments: opposed 1 (some lines and columns)
Crystal: 39 atoms, lattice volume = 1691.289 Å³
Starting moments: Σ|m| = 39 μB on 39 of 39 sites
SCF iter   1: F=-315782.109479 eV  dr2=6.03e1  M=-1.118 μB ∫|m|=4.634 μB
SCF iter   2: F=-315808.951276 eV  dr2=2.86e1  M=-0.978 μB ∫|m|=3.887 μB
SCF iter  16: F=-315829.302260 eV  dr2=1.25e-5  M=0.000 μB ∫|m|=0.228 μB
SCF iter  31: F=-315829.303314 eV  dr2=7.66e-11  M=0.000 μB ∫|m|=0.000 μB
SCF converged after 31 iterations
Magnetization: 0.0000 μB (323.0000 up, 323.0000 down)
Absolute magnetization: 0.0004 μB (∫|ρ↑−ρ↓|, with the PAW one-centre terms)
E sigma→0 (E₀):  -315829.303314 eV

Our DFT code, spin-polarised r²SCAN, polymorph S20, seeded moments: opposed 2 (some lines and columns)
Crystal: 39 atoms, lattice volume = 1691.289 Å³
Starting moments: Σ|m| = 39 μB on 39 of 39 sites
SCF iter   1: F=-315780.954977 eV  dr2=6.15e1  M=-0.764 μB ∫|m|=4.664 μB
SCF iter   2: F=-315807.364909 eV  dr2=3.01e1  M=-0.566 μB ∫|m|=3.693 μB
SCF iter  28: F=-315829.303311 eV  dr2=9.93e-8  M=0.000 μB ∫|m|=0.014 μB
SCF iter  54: F=-315829.303314 eV  dr2=2.05e-10  M=0.000 μB ∫|m|=0.000 μB
SCF converged after 54 iterations
Magnetization: 0.0000 μB (323.0000 up, 323.0000 down)
Absolute magnetization: 0.0004 μB (∫|ρ↑−ρ↓|, with the PAW one-centre terms)
E sigma→0 (E₀):  -315829.303314 eV
